# Optical properties: Zr5Po4F12, polymorph S14

The nominal charges in Zr5Po4F12 are Zr +4, Po -2 and F -1.

Optical properties of Zr5Po4F12 in polymorph S14
Structure: S14 (P1), 42 atoms
Method: independent electrons in r²SCAN+rVV10, shifted by 0.31 eV to HSE06's gap
Left out: excitons, local fields (not in the ±; a field response has them), transitions that need a phonon, spin–orbit coupling in the spectrum, bands over 23 eV up
Not converged: absorption just above the edge, and so its onset and a film's efficiency
Not converged with the k-mesh: the permittivity and index


VASP, diagonal of the static dielectric tensor before the shift (principal values and birefringence use the whole tensor)
     E(ev)        X           Y           Z
    0.000000    8.684224    6.422789    7.984871

VASP, HSE06's levels at the band edges (eV)
 k-point     1 :       0.0000    0.0000    0.0000
  band No.  band energies     occupation
    215       3.6190      2.00000
    216       3.7005      2.00000
    217       4.7483      0.00000
    218       4.9867      0.00000
 k-point     5 :       0.0000    0.3333    0.5000
  band No.  band energies     occupation
    215       3.2912      2.00000
    216       3.6794      2.00000
    217       4.7415      0.00000
    218       4.9914      0.00000

Direct transitions in r²SCAN+rVV10, with oscillator strengths f along x, y, z
lowest: 0.745 eV at Γ, (Po p 60% and Zr d 32%) → (Zr d 66% and Po p 14%), f = 0.1942, 0.0244, 0.0301

First and highest prominent peaks of the mean ε₂ below 11 eV
2.62 eV: 5.12, Po p → Zr d 54% and Zr d → Zr d 19%
3.68 eV: 7.17, Po p → Zr d 52% and Zr d → Zr d 17%
9.00 eV: 3.54, F p → Zr d 32% and Po p → Zr s 9%

Colour of daylight after 10 µm (CIELAB)
after the shift: L* 0, a* 0, b* 0
with no shift: L* 0, a* 0, b* 0

Values (± is the change between k-meshes, and at least the last digit)
Gap in r²SCAN+rVV10 (eV): 0.73
Gap in HSE06 (eV): 1.04 ± 0.20
Least direct gap after the shift (eV): 1.06 ± 0.20
Gap in HSE06 with r²SCAN's spin–orbit change (eV): 0.75 ± 0.20
Mean electronic permittivity after the shift: 7.08 ± 0.38
Most that the missing bands could add to it, by the sum rule: 0.63
Mean permittivity with no shift: 7.69
Mean index at 1550 nm: 2.751 ± 0.099
Birefringence at 1550 nm without local fields: 0.425 ± 0.096
Energy at which absorption first reaches 1 per µm (eV): 1.28 ± 0.24
Absorption 0.5 eV above the least direct gap (1/µm): 9.4 ± 6.4
Exciton's radius in the hydrogen model (Å): 5.7 (under the model's least radius, 8; binding: no value)
Ideal solar efficiency of a 500 nm film (%): 25.9 ± 4.0
Solar limit of a perfect absorber with the same gap (%): 31.8 ± 1.3



Wall time and hardware
Rough PBE steps, only to start the orbitals (for the spectrum), in VASP at 600 eV, 42 atoms of S14 (P1), 10 k-points, 254 bands: 412 s on 16 CPU cores (AMD EPYC)
r²SCAN+rVV10, self-consistent (for the spectrum), in VASP at 600 eV, 42 atoms of S14 (P1), 10 k-points, 254 bands: 495 s on 16 CPU cores (AMD EPYC)
r²SCAN+rVV10, dielectric function at the held density (for the spectrum), in VASP at 600 eV, 42 atoms of S14 (P1), 2 k-points, 456 bands: 160 s on 16 CPU cores (AMD EPYC)
r²SCAN+rVV10, dielectric function at the held density (for the spectrum), in VASP at 600 eV, 42 atoms of S14 (P1), 9 k-points, 464 bands: 682 s on 16 CPU cores (AMD EPYC)
r²SCAN+rVV10, dipoles at single k-points at the held density (for the spectrum), in VASP at 600 eV, 42 atoms of S14 (P1), 3 k-points, 272 bands: 376 s on 16 CPU cores (AMD EPYC)
Rough PBE steps, only to start the orbitals (for HSE06's gap), in VASP at 500 eV, 42 atoms of S14 (P1), 4 k-points, 254 bands: 121 s on 16 CPU cores (AMD EPYC)
r²SCAN, self-consistent (for HSE06's gap), in VASP at 500 eV, 42 atoms of S14 (P1), 4 k-points, 254 bands: 167 s on 16 CPU cores (AMD EPYC)
r²SCAN, continued with the band edges' points (for HSE06's gap), in VASP at 500 eV, 42 atoms of S14 (P1), 5 k-points, 256 bands: 217 s on 16 CPU cores (AMD EPYC)
HSE06, self-consistent from converged r²SCAN orbitals (for HSE06's gap), in VASP at 500 eV, 42 atoms of S14 (P1), 5 k-points, 256 bands: 3248 s on 16 CPU cores (AMD EPYC)
Rough PBE steps, only to start the orbitals (for the error bar of HSE06's gap), in VASP at 500 eV, 42 atoms of S14 (P1), 1 k-point, 256 bands: 59 s on 16 CPU cores (AMD EPYC)
r²SCAN, self-consistent (for the error bar of HSE06's gap), in VASP at 500 eV, 42 atoms of S14 (P1), 1 k-point, 256 bands: 85 s on 16 CPU cores (AMD EPYC)
r²SCAN, continued with the band edges' points (for the error bar of HSE06's gap), in VASP at 500 eV, 42 atoms of S14 (P1), 2 k-points, 254 bands: 164 s on 16 CPU cores (AMD EPYC)
HSE06, self-consistent from converged r²SCAN orbitals (for the error bar of HSE06's gap), in VASP at 500 eV, 42 atoms of S14 (P1), 2 k-points, 256 bands: 682 s on 16 CPU cores (AMD EPYC)
Rough PBE steps, only to start the orbitals (for the spin–orbit change), in VASP at 500 eV, 42 atoms of S14 (P1), 4 k-points, 254 bands: 107 s on 16 CPU cores (AMD EPYC)
r²SCAN, self-consistent (for the spin–orbit change), in VASP at 500 eV, 42 atoms of S14 (P1), 4 k-points, 254 bands: 176 s on 16 CPU cores (AMD EPYC)
r²SCAN, continued with the band edges' points (for the spin–orbit change), in VASP at 500 eV, 42 atoms of S14 (P1), 5 k-points, 256 bands: 245 s on 16 CPU cores (AMD EPYC)
Rough PBE steps, only to start the orbitals of spinors (for the spin–orbit change), in VASP at 500 eV, 42 atoms of S14 (P1), 4 k-points, 508 bands: 670 s on 16 CPU cores (AMD EPYC)
r²SCAN with spin–orbit coupling, self-consistent (for the spin–orbit change), in VASP at 500 eV, 42 atoms of S14 (P1), 4 k-points, 508 bands: 1141 s on 16 CPU cores (AMD EPYC)
r²SCAN with spin–orbit coupling, continued with the band edges' points (for the spin–orbit change), in VASP at 500 eV, 42 atoms of S14 (P1), 5 k-points, 508 bands: 947 s on 16 CPU cores (AMD EPYC)

Further known sources of error: the limited number of empty bands.
